# A search for the first reaction for S1: Zn3Ag2As2O9

Its self-consistent runs, the preliminary ones and those for corrections included. Energies and band edges depend on the cutoff and k-points, and different programs and functionals share no zero
| Program | Functional | Cutoff (eV) | Cell | Å³/atom | k-points | Energy (eV) | Pressure (GPa) | Largest force (eV/Å) |
| --- | --- | --- | --- | --- | --- | --- | --- | --- |
| VASP | r2scan+rvv10 (spin) | 500 | Ag6As2O8 | 14.515 | 4 | −199.39619 |  | 0.0797 |
| VASP | r2scan+rvv10 | 600 | Ag6As2O8 | 14.196 | 4 | −199.52522 | 0.134 | 0.0047 |
| VASP | r2scan+rvv10 | 600 | Ag6As2O8 | 14.210 | 6 | −199.52574 | 0.003 | 0.0017 |
| VASP | r2scan+rvv10 (spin) | 500 | Ag6As2O8 | 14.210 | 8 | −199.41858 |  | 0.0093 |
| VASP | r2scan+rvv10 | 500 | Ag6As2O8 | 14.210 | 8 | −199.41859 |  | 0.0124 |
| VASP | r2scan+rvv10 (spin) | 500 | Ag6As2O8 | 14.210 | 12 | −199.41859 |  | 0.0127 |
| VASP | r2scan+rvv10 (spin) | 500 | Ag12As4O16 | 14.210 | 6 | −398.84770 |  | 0.0114 |
| VASP | r2scan+rvv10 | 600 | Ag6As2O8 | 14.210 | 19 | −199.52920 | −0.017 | 0.0197 |
| VASP | r2scan+rvv10 (spin) | 500 | Zn14As4O24 | 10.657 | 6 | −382.31754 |  | 0.1381 |
| VASP | r2scan+rvv10 | 600 | Zn14As4O24 | 10.598 | 4 | −382.26861 | 0.035 | 0.0148 |
| VASP | r2scan+rvv10 | 600 | Zn14As4O24 | 10.598 | 15 | −382.29069 | −0.012 | 0.0135 |
| VASP | r2scan+rvv10 (spin) | 500 | Zn12As8O32 | 12.396 | 6 | −481.56793 |  | 0.1801 |
| VASP | r2scan+rvv10 | 600 | Zn12As8O32 | 12.153 | 4 | −481.65934 | 0.013 | 0.0164 |
| VASP | r2scan+rvv10 | 600 | Zn12As8O32 | 12.153 | 14 | −481.66841 | 0.003 | 0.0172 |
| VASP | r2scan+rvv10 | 600 | O1H2 | 650.000 | 1 | −15.06425 | −0.002 | 0.0013 |
| VASP | r2scan+rvv10 | 600 | O1H2 | 650.000 | 1 | −15.06426 | −0.002 | 0.0012 |
| VASP | r2scan+rvv10 (spin) | 500 | H24O12 | 7.553 | 6 | −189.25167 |  | 0.1471 |
| VASP | r2scan+rvv10 | 600 | H24O12 | 7.623 | 6 | −189.36404 | 0.038 | 0.0119 |
| VASP | r2scan+rvv10 | 600 | H24O12 | 7.623 | 16 | −189.36406 | −0.232 | 0.0119 |
| VASP | r2scan+rvv10 (spin) | 500 | H24O12 | 7.799 | 6 | −189.14530 |  | 0.1302 |
| VASP | r2scan+rvv10 | 600 | H24O12 | 7.701 | 6 | −189.29032 | 0.011 | 0.0062 |
| VASP | r2scan+rvv10 | 600 | H24O12 | 7.701 | 18 | −189.29003 | −0.193 | 0.0065 |
| VASP | r2scan+rvv10 (spin) | 500 | H8O4 | 6.227 | 12 | −63.04217 |  | 0.1829 |
| VASP | r2scan+rvv10 | 600 | H8O4 | 6.064 | 12 | −63.09340 | 0.126 | 0.0226 |
| VASP | r2scan+rvv10 | 600 | H8O4 | 6.064 | 40 | −63.09294 | −0.169 | 0.0225 |
| VASP | r2scan+rvv10 (spin) | 500 | Zn2O2 | 11.788 | 21 | −35.15906 |  | 0.0176 |
| VASP | r2scan+rvv10 | 600 | Zn2O2 | 11.757 | 10 | −35.15202 | −0.087 | 0.0009 |
| VASP | r2scan+rvv10 | 600 | Zn2O2 | 11.757 | 48 | −35.15797 | −0.015 | 0.0007 |
| VASP | r2scan+rvv10 (spin) | 500 | Zn3H16As2O16 | 8.682 | 9 | −247.08308 |  | 0.2323 |
| VASP | r2scan+rvv10 | 600 | Zn3H16As2O16 | 8.188 | 6 | −247.34896 | 0.014 | 0.0183 |
| VASP | r2scan+rvv10 | 600 | Zn3H16As2O16 | 8.188 | 28 | −247.34983 | −0.102 | 0.0176 |
| VASP | r2scan+rvv10 (spin) | 500 | Zn8H4As4O20 | 11.907 | 8 | −308.42718 |  | 0.1463 |
| VASP | r2scan+rvv10 | 600 | Zn8H4As4O20 | 11.757 | 6 | −308.45939 | −0.031 | 0.0258 |
| VASP | r2scan+rvv10 | 600 | Zn8H4As4O20 | 11.757 | 16 | −308.46202 | −0.044 | 0.0265 |
| VASP | r2scan+rvv10 (spin) | 500 | As2Ag6O8 | 14.732 | 9 | −199.50221 |  | 0.1117 |
| VASP | r2scan+rvv10 | 600 | As2Ag6O8 | 14.356 | 9 | −199.64549 | −0.007 | 0.0166 |
| VASP | r2scan+rvv10 | 600 | As2Ag6O8 | 14.356 | 40 | −199.64598 | −0.014 | 0.0213 |
| VASP | r2scan+rvv10 | 600 | As2Ag6O8 | 14.356 | 34 | −199.64619 | −0.012 | 0.0212 |
| VASP | r2scan+rvv10 (spin) | 500 | Zn3H8As2O12 | 9.939 | 13 | −183.78485 |  | 0.2778 |
| VASP | r2scan+rvv10 | 600 | Zn3H8As2O12 | 9.508 | 7 | −183.91467 | 0.020 | 0.0164 |
| VASP | r2scan+rvv10 | 600 | Zn3H8As2O12 | 9.508 | 46 | −183.91628 | −0.101 | 0.0169 |
